# Phonons of EuBr2 in DFT: BaEuZnBr6

Calculated with VASP (r²SCAN+rVV10) and phonopy.

## The displacements

| Run | Atom | Displacement (Å) | Energy above the undisplaced cell (meV) | Restoring force over displacement (eV/Å²) | Electronic steps |
| --- | --- | --- | --- | --- | --- |
| 1 | Br 1 | 0.0171 0.0000 0.0104 | 0.86 | 4.175 | 38 |
| 2 | Br 5 | 0.0171 0.0000 0.0104 | 0.88 | 4.279 | 38 |
| 3 | Br 9 | 0.0171 0.0000 0.0104 | 0.60 | 3.199 | 38 |
| 4 | Br 9 | 0.0000 0.0171 0.0104 | 0.47 | 2.879 | 38 |
| 5 | Br 9 | 0.0000 −0.0171 0.0104 | 0.66 | 3.551 | 38 |
| 6 | Br 21 | 0.0171 0.0000 0.0104 | 0.40 | 1.748 | 38 |
| 7 | Br 21 | 0.0000 0.0171 0.0104 | 0.67 | 2.729 | 38 |
| 8 | Br 21 | 0.0000 −0.0171 0.0104 | 0.56 | 2.578 | 38 |
| 9 | Eu 41 | 0.0171 0.0000 0.0104 | 1.20 | 4.479 | 38 |
| 10 | Eu 45 | 0.0171 0.0000 0.0104 | 0.76 | 4.198 | 38 |
| 11 | Eu 45 | 0.0000 0.0171 0.0104 | 0.57 | 3.287 | 38 |
| 12 | Eu 45 | 0.0000 −0.0171 0.0104 | 1.13 | 4.361 | 39 |
| 13 | Br 1 | −0.0171 0.0000 −0.0104 | 0.86 | 4.154 | 38 |
| 14 | Br 5 | −0.0171 0.0000 −0.0104 | 0.88 | 4.239 | 38 |
| 15 | Br 9 | −0.0171 0.0000 −0.0104 | 0.75 | 3.294 | 38 |
| 16 | Br 9 | 0.0000 −0.0171 −0.0104 | 0.73 | 2.861 | 38 |
| 17 | Br 9 | 0.0000 0.0171 −0.0104 | 0.80 | 3.453 | 38 |
| 18 | Br 21 | −0.0171 0.0000 −0.0104 | 0.35 | 1.738 | 38 |
| 19 | Br 21 | 0.0000 −0.0171 −0.0104 | 0.47 | 2.691 | 38 |
| 20 | Br 21 | 0.0000 0.0171 −0.0104 | 0.55 | 2.718 | 38 |
| 21 | Eu 41 | −0.0171 0.0000 −0.0104 | 0.66 | 4.519 | 39 |
| 22 | Eu 45 | −0.0171 0.0000 −0.0104 | 0.97 | 4.204 | 38 |
| 23 | Eu 45 | 0.0000 −0.0171 −0.0104 | 0.79 | 3.268 | 38 |
| 24 | Eu 45 | 0.0000 0.0171 −0.0104 | 0.68 | 4.441 | 38 |

## The run that the report quotes

```
DAV:  33    -0.144068866062E+04   -0.80419E-05   -0.89117E-05  1552   0.963E-03    0.296E-03
DAV:  34    -0.144068866578E+04   -0.51660E-05   -0.62921E-05  1472   0.632E-03    0.470E-03
DAV:  35    -0.144068866976E+04   -0.39721E-05   -0.44970E-05  1440   0.685E-03    0.478E-03
DAV:  36    -0.144068867222E+04   -0.24681E-05   -0.32012E-05  1440   0.485E-03    0.436E-03
DAV:  37    -0.144068867358E+04   -0.13604E-05   -0.22761E-05  1440   0.536E-03    0.460E-03
DAV:  38    -0.144068867556E+04   -0.19807E-05   -0.16689E-05  1392   0.385E-03    0.266E-03
DAV:  39    -0.144068867585E+04   -0.28855E-06   -0.11834E-05  1392   0.434E-03
   1 F= -.14406887E+04 E0= -.14406887E+04  d E =-.466811E-17  mag=   140.0000
```

```
  FREE ENERGIE OF THE ION-ELECTRON SYSTEM (eV)
  ---------------------------------------------------
  free  energy   TOTEN  =     -1440.68867585 eV

  energy  without entropy=    -1440.68867585  energy(sigma->0) =    -1440.68867585
 POSITION                                       TOTAL-FORCE (eV/Angst)
 -----------------------------------------------------------------------------------
      5.72746     -5.72746     10.51024         0.000967     -0.000233     -0.000652
      5.72746      5.72746     10.51024         0.002854      0.000391      0.001192
      0.00000      0.00000     10.51024        -0.000700     -0.000120      0.000165
      0.00000      0.00000      3.50341        -0.001312      0.001766      0.000382
      5.72746     -5.72746      7.00683         0.001355     -0.000041     -0.000693
      5.72746      5.72746      7.00683         0.002777     -0.000073      0.000069
      0.00000      0.00000      7.00683        -0.001048     -0.001404     -0.000390
      0.00000      0.00000      0.00000        -0.001006      0.000035     -0.000225
      9.06884      4.71420     14.77434        -0.011406     -0.000330      0.013333
      9.06884     -6.74071     14.77434        -0.002044      0.001858      0.011814
     10.44166      8.11352     14.77434        -0.002750      0.001181      0.007404
     10.44166     -3.34139     14.77434         0.000842      0.001768      0.011345
      1.01326     -8.11352      7.76752        -0.002611     -0.002531      0.010592
      1.01326      3.34139      7.76752        -0.009386      0.006131      0.001209
      2.38607     -4.71420      7.76752         0.002262     -0.001614      0.010128
      2.38607      6.74071      7.76752        -0.015673     -0.006632     -0.004108
      8.11352      1.01326      6.24614         0.002847     -0.002096     -0.010000
      8.11352      1.01326     13.25296         0.002737     -0.000413     -0.011015
      6.74071     -2.38607     13.25296        -0.000699     -0.002228     -0.009578
      6.74071     -2.38607      6.24614        -0.000474     -0.003307     -0.011364
      3.31549    -10.39960      9.62336         0.002343     -0.002685     -0.005897
      3.31549      1.05531      9.62336         0.002467     -0.003419     -0.004973
      6.78276      2.41197     16.63019        -0.001756     -0.001849     -0.005657
      6.78276      2.41197      9.62336        -0.001012     -0.001642     -0.004328
      4.67215     -2.41197      9.62336         0.002829      0.002176     -0.006112
      4.67215      9.04294      9.62336         0.004296      0.002647     -0.004528
      8.13942     -1.05531      9.62336        -0.002048      0.002628     -0.005218
      8.13942     -1.05531     16.63019        -0.001492      0.001138     -0.004554
      2.41197      4.67215      4.39029        -0.010057      0.004008      0.007850
      2.41197      4.67215     11.39711        -0.001957      0.002406      0.006778
     10.39960     -8.13942     11.39711         0.001711      0.002148      0.005529
     10.39960      3.31549     11.39711        -0.004913     -0.006410     -0.001667
      1.05531     -3.31549     11.39711        -0.006630     -0.001142      0.004068
      1.05531     -3.31549      4.39029        -0.003200     -0.001682      0.006365
      9.04294     -4.67215     11.39711         0.001878     -0.002508      0.005129
      9.04294      6.78276     11.39711        -0.016002      0.002664     -0.006032
      3.34139     -1.01326     13.25296        -0.002193      0.002951     -0.010692
      3.34139     -1.01326      6.24614        -0.001944      0.001321     -0.010212
      4.71420      2.38607      6.24614         0.002883      0.001635     -0.010345
      4.71420      2.38607     13.25296         0.002713      0.002567     -0.010621
     11.43785      5.72746     13.04432         0.083774      0.000064      0.010085
      0.00000     -5.72746      6.04793         0.001056      0.000106     -0.027521
      5.72746     -0.00000      7.96572        -0.001412      0.000598      0.026295
      5.72746      0.00000     14.97254        -0.001632     -0.000484      0.026252
      7.56506     -4.00786      8.75589         0.008844      0.011172     -0.003473
      7.56506     -4.00786     15.76272         0.004969      0.010796     -0.011568
      1.71960     -1.83761      8.75589         0.009880     -0.008909     -0.005573
      1.71960      9.61730      8.75589         0.012392     -0.015226     -0.007263
      9.73531      1.83761     15.76272        -0.004965      0.008946     -0.004981
      9.73531      1.83761      8.75589        -0.010141      0.007405     -0.008595
      3.88985     -7.44706      8.75589        -0.011320     -0.009183     -0.002705
      3.88985      4.00786      8.75589        -0.015926     -0.006317     -0.008881
      9.61730     -1.71960     12.26459        -0.008725     -0.010083      0.005388
      9.61730      9.73531     12.26459        -0.007442     -0.002936      0.007792
      4.00786     -3.88985     12.26459        -0.014895      0.005580      0.010884
      4.00786     -3.88985      5.25776        -0.011485      0.009889      0.004435
      7.44706     -7.56506     12.26459         0.008170     -0.009091      0.005603
      7.44706      3.88985     12.26459         0.001247     -0.014234      0.005761
      1.83761      1.71960      5.25776         0.012058      0.013031      0.009158
      1.83761      1.71960     12.26459         0.010103      0.009813      0.004416
 -----------------------------------------------------------------------------------
    total drift:                                0.000782      0.001245      0.000692
```

## Frequencies at the wave vectors that the supercell holds, in THz

(0.500, 0.500, 0.500): 1.02 1.02 1.08 1.08 1.09 1.09 1.27 1.27 1.33 1.33 1.44 1.44 1.45 1.45 1.54 1.54 1.62 1.62 1.66 1.66 1.85 1.85 1.92 1.92 1.98 1.98 2.01 2.01 2.14 2.14 2.34 2.34 2.35 2.35 2.37 2.37 2.48 2.48 2.61 2.61 2.68 2.68 2.80 2.80 2.81 2.81 2.96 2.96 2.98 2.98 3.08 3.08 3.15 3.15 3.17 3.17 3.30 3.30 3.40 3.40 3.40 3.40 3.50 3.50 3.56 3.56 3.74 3.74 3.75 3.75 3.81 3.81 3.85 3.85 4.00 4.00 4.04 4.04 4.13 4.13 4.18 4.18 4.22 4.22 4.24 4.24 4.27 4.27 4.40 4.40

Further known sources of error: the electrons' incomplete convergence; the phonons' missing dipole–dipole term.
